# Thermal expansion and heat capacity: MnSnN6O18, polymorph S5

The nominal charges in MnSnN6O18 are Mn +4, Sn +2, N +5 and O -2.

Thermal expansion and heat capacity of polymorph S5, from harmonic phonons in the learned potential
| At 300 K | Value | Error bar | The bar covers |
| --- | --- | --- | --- |
| Volume expansion, first order (10⁻⁶/K) | 76.8 | ±6.7 | supercell, mesh and strain; the two theories |
| Volume expansion, quasi-harmonic over volume (10⁻⁶/K) | 83.5 | ±7.3 | the two theories; the fit's range |
| Grüneisen parameter, αBV/Cv | 0.61 | ±0.05 | supercell, mesh and strain; the two theories |
| Cp (J/(K mol of atoms)) | 15.54 | ±0.04 | supercell, mesh and strain; the expansion's bar |
| Vibrational entropy (J/(K mol of atoms)) | 19.35 | ±0.01 | supercell, mesh and strain |
| Static bulk modulus (GPa) | 16.2 | ±0.1 | supercell, mesh and strain |
| Bulk modulus, quasi-harmonic over volume (GPa) | 13.9 | ±0.2 | the fit's range |
| Cp (J/(g K)) | 0.740 | ±0.002 | supercell, mesh and strain; the expansion's bar |
| Debye temperature of the hot limit, from the mean square frequency (K) | 1400 | not calculated | nothing |

Linear expansion of S5 at 300 K, to first order (10⁻⁶/K)
| Run | Along a | Along b | Along c | Least principal value | Middle | Greatest |
| --- | --- | --- | --- | --- | --- | --- |
| Main | 95.0 | −2.7 | −15.5 | −20.5 | −3.5 | 100.8 |
| Repeated with other settings | 97.5 | −3.4 | −18.3 | −23.2 | −4.0 | 104.0 |

Against temperature
| T (K) | Volume expansion, first order (10⁻⁶/K) | Volume expansion, quasi-harmonic over volume (10⁻⁶/K) | Cp, first order (J/(g K)) | Bulk modulus, quasi-harmonic over volume (GPa) |
| --- | --- | --- | --- | --- |
| 100 | 56.1 | 57.5 | 0.402 | 15.3 |
| 200 | 71.7 | 75.4 | 0.601 | 14.6 |
| 300 | 76.8 | 83.5 | 0.740 | 13.9 |

Sources of the error bar on the first-order volume expansion of S5, added in quadrature
| Source | Arithmetic | Change (10⁻⁶/K) |
| --- | --- | --- |
| supercell, mesh and strain | 76.80 − 76.80 | 0.00 |
| the two theories | 83.45 − 76.80 | 6.65 |

Limits and warnings
No bar covers anharmonicity beyond the quasi-harmonic level or the functional's error.
With the force constants interpolated between the supercell's own wave vectors, S5 has imaginary modes down to 0.14i THz, which are left out of any sum that meets them. At q = (1/8, 0, 1/8) in the conventional cell's reciprocal axes, interpolation gives 0.14i THz, and a supercell that holds that wave vector gives 0.20 THz. So that mode is an artefact of the interpolation.
The potential has no spins, so magnetic order, its heat capacity and its coupling to the lattice are left out.
In S5 52% of the rms force at 600 K isn't harmonic, so its values at that temperature and above are rough.
For O in S5 46% of the rms force isn't harmonic at 300 K, so that element's motion is rough from there.
No separate long-range electric term is added to the phonons, so the splitting of longitudinal from transverse optical modes is missing at Γ and rough near it.
Values above room temperature assume that the phase survives.

Wall time and hardware
The relaxation and the phonons at rest, under strain and at each volume, with their tests, in the learned potential, for S5 (26 atoms in the cell): 85 s on one H100 and 20 CPU cores, both shared with up to five other calculations.
